# A search for the first reaction for S1: Lu2Cr3I12F3

Its self-consistent runs, the preliminary ones and those for corrections included. Energies and band edges depend on the program, functional, cutoff and k-points. VASP's pressures are less well converged than its energies
| Program | Functional | Cutoff (eV) | Cell | Å³/atom | k-points | Energy (eV) | Pressure (GPa) | Largest force (eV/Å) |
| --- | --- | --- | --- | --- | --- | --- | --- | --- |
| VASP | r2scan+rvv10 (spin) | 500 | Cr2I6 | 38.017 | 4 | −184.02328 |  | 0.0272 |
| VASP | r2scan+rvv10 (spin) | 600 | Cr2I6 | 34.283 | 4 | −184.17204 | 0.036 | 0.0084 |
| VASP | r2scan+rvv10 (spin) | 600 | Cr2I6 | 34.304 | 4 | −184.17276 | 0.004 | 0.0015 |
| VASP | r2scan+rvv10 (spin) | 500 | Cr2I6 | 34.304 | 4 | −184.08485 |  | 0.0154 |
| VASP | r2scan+rvv10 (spin) | 500 | Cr2I6 | 34.304 | 4 | −184.13280 |  | 0.0036 |
| VASP | r2scan+rvv10 (spin) | 500 | Cr4I12 | 34.304 | 4 | −368.24765 |  | 0.0143 |
| VASP | r2scan+rvv10 (spin) | 500 | Cr2I6 | 34.304 | 8 | −184.13036 |  | 0.0064 |
| VASP | r2scan+rvv10 (spin) | 500 | Cr4I12 | 34.304 | 4 | −368.16455 |  | 0.0209 |
| VASP | r2scan+rvv10 (spin) | 600 | Cr2I6 | 34.304 | 18 | −184.16896 | 0.007 | 0.0025 |
| VASP | r2scan+rvv10 (spin) | 500 | Cr2I6 | 38.017 | 14 | −184.02242 |  | 0.0258 |
| VASP | r2scan+rvv10 (spin) | 500 | Cr2I6 | 38.017 | 14 | −183.98280 |  | 0.0087 |
| VASP | r2scan+rvv10 (spin) | 500 | Cr4I12 | 38.017 | 8 | −368.03999 |  | 0.0269 |
| VASP | r2scan+rvv10 (spin) | 500 | Lu4F12 | 11.794 | 10 | −253.84301 |  | 0.1122 |
| VASP | r2scan+rvv10 | 600 | Lu4F12 | 11.367 | 10 | −253.97538 | 0.053 | 0.0109 |
| VASP | r2scan+rvv10 | 600 | Lu4F12 | 11.374 | 10 | −253.97363 | −0.239 | 0.0109 |
| VASP | r2scan+rvv10 | 600 | Lu4F12 | 11.374 | 30 | −253.97391 | −0.344 | 0.0108 |
| VASP | r2scan+rvv10 (spin) | 500 | Lu2I6 | 43.839 | 4 | −232.92899 |  | 0.0352 |
| VASP | r2scan+rvv10 | 600 | Lu2I6 | 40.850 | 4 | −232.99823 | −0.004 | 0.0019 |
| VASP | r2scan+rvv10 | 600 | Lu2I6 | 40.850 | 14 | −232.99900 | −0.018 | 0.0018 |
| VASP | r2scan+rvv10 (spin) | 500 | Cr2I6 | 38.572 | 10 | −183.99673 |  | 0.0226 |
| VASP | r2scan+rvv10 (spin) | 600 | Cr2I6 | 34.518 | 7 | −184.16519 | −0.006 | 0.0035 |
| VASP | r2scan+rvv10 (spin) | 600 | Cr2I6 | 34.513 | 7 | −184.16485 | 0.008 | 0.0008 |
| VASP | r2scan+rvv10 (spin) | 500 | Cr2I6 | 34.513 | 10 | −184.08229 |  | 0.0197 |
| VASP | r2scan+rvv10 (spin) | 500 | Cr2I6 | 34.513 | 10 | −184.12446 |  | 0.0043 |
| VASP | r2scan+rvv10 (spin) | 500 | Cr4I12 | 34.513 | 6 | −368.19960 |  | 0.0233 |
| VASP | r2scan+rvv10 (spin) | 500 | Cr2I6 | 34.513 | 11 | −184.12000 |  | 0.0059 |
| VASP | r2scan+rvv10 (spin) | 500 | Cr4I12 | 34.513 | 7 | −368.17442 |  | 0.0215 |
| VASP | r2scan+rvv10 (spin) | 500 | Cr2I6 | 34.513 | 10 | −184.12384 |  | 0.0040 |
| VASP | r2scan+rvv10 (spin) | 500 | Cr4I12 | 34.513 | 6 | −368.24716 |  | 0.0063 |
| VASP | r2scan+rvv10 (spin) | 500 | Cr2I6 | 34.513 | 11 | −184.12416 |  | 0.0025 |
| VASP | r2scan+rvv10 (spin) | 600 | Cr2I6 | 34.513 | 30 | −184.16492 | 0.005 | 0.0025 |
| VASP | r2scan+rvv10 (spin) | 500 | Cr2I6 | 38.572 | 16 | −183.99683 |  | 0.0221 |
| VASP | r2scan+rvv10 (spin) | 500 | Cr2I6 | 38.572 | 16 | −183.95873 |  | 0.0175 |
| VASP | r2scan+rvv10 (spin) | 500 | Cr4I12 | 38.572 | 12 | −367.99665 |  | 0.0225 |
| VASP | r2scan+rvv10 (spin) | 500 | Cr2I6 | 38.572 | 22 | −183.99695 |  | 0.0221 |
| VASP | r2scan+rvv10 (spin) | 500 | Si10O16 | 19.037 | 7 | −242.55733 |  | 0.3786 |
| VASP | r2scan+rvv10 | 600 | Si10O16 | 17.382 | 6 | −242.94654 | 0.156 | 0.3745 |
| VASP | r2scan+rvv10 | 600 | Si10O16 | 17.149 | 7 | −242.96284 | 0.024 | 0.0155 |
| VASP | r2scan+rvv10 | 600 | Si10O16 | 17.149 | 26 | −242.96300 | 0.024 | 0.0152 |
| VASP | r2scan+rvv10 (spin) | 500 | Si12O26 | 24.976 | 4 | −353.94019 |  | 2.5350 |
| VASP | r2scan+rvv10 (spin) | 600 | Si12O26 | 21.039 | 4 | −354.52108 | 0.062 | 0.0140 |
| VASP | r2scan+rvv10 (spin) | 600 | Si12O26 | 21.020 | 4 | −354.51995 | 0.003 | 0.0069 |
| VASP | r2scan+rvv10 | 500 | Si12O26 | 21.020 | 4 | −350.92921 |  | 1.7670 |
| VASP | r2scan+rvv10 (spin) | 500 | Si12O26 | 21.020 | 4 | −354.54599 |  | 0.0118 |
| VASP | r2scan+rvv10 (spin) | 500 | Si12O26 | 21.020 | 4 | −354.54177 |  | 0.0147 |
| VASP | r2scan+rvv10 (spin) | 500 | Si12O26 | 21.020 | 4 | −354.54238 |  | 0.0120 |
| VASP | r2scan+rvv10 (spin) | 500 | Si12O26 | 21.020 | 4 | −354.54346 |  | 0.0126 |
| VASP | r2scan+rvv10 (spin) | 600 | Si12O26 | 21.020 | 13 | −354.51944 | −0.010 | 0.0070 |
| VASP | r2scan+rvv10 (spin) | 500 | Si12O26 | 24.976 | 7 | −353.94153 |  | 2.5228 |
| VASP | r2scan+rvv10 (spin) | 500 | Si12O26 | 24.976 | 7 | −353.94156 |  | 2.5224 |
| VASP | r2scan+rvv10 (spin) | 500 | Si12O26 | 24.976 | 7 | −353.94225 |  | 2.5099 |
| VASP | r2scan+rvv10 (spin) | 500 | Si12O26 | 24.976 | 7 | −353.94192 |  | 2.5092 |
| VASP | r2scan+rvv10 (spin) | 600 | Si12O26 | 21.058 | 4 | −354.51633 | −0.033 | 0.0427 |
| VASP | r2scan+rvv10 (spin) | 600 | Si12O26 | 21.020 | 4 | −354.51480 | 0.007 | 0.0205 |
| VASP | r2scan+rvv10 (spin) | 500 | Si3O6 | 12.652 | 13 | −88.07432 |  | 0.0494 |
| VASP | r2scan+rvv10 | 600 | Si3O6 | 12.206 | 7 | −88.09408 | −0.076 | 0.0245 |
| VASP | r2scan+rvv10 | 600 | Si3O6 | 12.206 | 27 | −88.09413 | −0.070 | 0.0245 |
| VASP | r2scan+rvv10 (spin) | 500 | Si3O6 | 12.651 | 13 | −88.07486 |  | 0.0478 |
| VASP | r2scan+rvv10 | 600 | Si3O6 | 12.202 | 7 | −88.09402 | −0.085 | 0.0251 |
| VASP | r2scan+rvv10 | 600 | Si3O6 | 12.202 | 27 | −88.09407 | −0.088 | 0.0248 |
| VASP | r2scan+rvv10 (spin) | 500 | Si6O12 | 12.727 | 9 | −176.09849 |  | 0.1143 |
| VASP | r2scan+rvv10 | 600 | Si6O12 | 12.127 | 9 | −176.16786 | 0.059 | 0.0090 |
| VASP | r2scan+rvv10 | 600 | Si6O12 | 12.127 | 35 | −176.16774 | 0.035 | 0.0101 |
| VASP | r2scan+rvv10 (spin) | 500 | Si2F2O3 | 15.980 | 13 | −62.38930 |  | 0.0444 |
| VASP | r2scan+rvv10 | 600 | Si2F2O3 | 14.617 | 7 | −62.45625 | −0.018 | 0.0153 |
| VASP | r2scan+rvv10 | 600 | Si2F2O3 | 14.549 | 12 | −62.45472 | 0.018 | 0.0027 |
| VASP | r2scan+rvv10 | 600 | Si2F2O3 | 14.549 | 27 | −62.45530 | 0.039 | 0.0029 |
| VASP | r2scan+rvv10 (spin) | 500 | Lu8Si8O28 | 11.659 | 4 | −684.38449 |  | 0.1009 |
| VASP | r2scan+rvv10 | 600 | Lu8Si8O28 | 11.674 | 4 | −684.38746 | 0.132 | 0.0058 |
| VASP | r2scan+rvv10 | 600 | Lu8Si8O28 | 11.674 | 12 | −684.38810 | −0.338 | 0.0059 |
| VASP | r2scan+rvv10 (spin) | 500 | Lu8Si8O28 | 11.644 | 4 | −684.38310 |  | 0.1206 |
| VASP | r2scan+rvv10 | 600 | Lu8Si8O28 | 11.637 | 4 | −684.38623 | 0.151 | 0.0050 |
| VASP | r2scan+rvv10 | 600 | Lu8Si8O28 | 11.637 | 12 | −684.38741 | 0.190 | 0.0049 |
